# Phonons of S6 in DFT: K2Tl2Ag2Sn9Au3Cl27

Calculated with VASP (r²SCAN+rVV10) and phonopy.

## The displacements

| Run | Atom | Displacement (Å) | Energy above the undisplaced cell (meV) | Restoring force over displacement (eV/Å²) | Electronic steps |
| --- | --- | --- | --- | --- | --- |
| 1 | Cl 1 | 0.0200 −0.0000 −0.0000 | 1.04 | 4.898 | 15 |
| 2 | Cl 1 | −0.0035 0.0197 0.0000 | 0.21 | 1.580 | 16 |
| 3 | Cl 1 | −0.0006 −0.0058 0.0191 | 0.57 | 2.834 | 31 |
| 4 | Cl 2 | 0.0200 −0.0000 −0.0000 | 0.49 | 2.274 | 45 |
| 5 | Cl 2 | −0.0035 0.0197 0.0000 | 1.03 | 5.492 | 16 |
| 6 | Cl 2 | −0.0006 −0.0058 0.0191 | 0.36 | 2.131 | 16 |
| 7 | Cl 3 | 0.0200 −0.0000 −0.0000 | 0.30 | 1.902 | 12 |
| 8 | Cl 3 | −0.0035 0.0197 0.0000 | 0.51 | 2.724 | 14 |
| 9 | Cl 3 | −0.0006 −0.0058 0.0191 | 1.51 | 6.551 | 18 |
| 10 | Cl 4 | 0.0200 −0.0000 −0.0000 | 1.04 | 4.840 | 15 |
| 11 | Cl 4 | −0.0035 0.0197 0.0000 | 0.54 | 3.338 | 15 |
| 12 | Cl 4 | −0.0006 −0.0058 0.0191 | 0.83 | 2.973 | 16 |
| 13 | Cl 5 | 0.0200 −0.0000 −0.0000 | 0.23 | 2.247 | 15 |
| 14 | Cl 5 | −0.0035 0.0197 0.0000 | 0.60 | 2.057 | 17 |
| 15 | Cl 5 | −0.0006 −0.0058 0.0191 | 1.20 | 8.081 | 16 |
| 16 | Cl 6 | 0.0200 −0.0000 −0.0000 | 0.69 | 2.652 | 17 |
| 17 | Cl 6 | −0.0035 0.0197 0.0000 | 1.33 | 7.648 | 18 |
| 18 | Cl 6 | −0.0006 −0.0058 0.0191 | 0.82 | 3.649 | 16 |
| 19 | Cl 7 | 0.0200 −0.0000 −0.0000 | 1.45 | 6.429 | 16 |
| 20 | Cl 7 | −0.0035 0.0197 0.0000 | 0.52 | 2.029 | 15 |
| 21 | Cl 7 | −0.0006 −0.0058 0.0191 | 0.44 | 2.394 | 13 |
| 22 | Cl 8 | 0.0200 −0.0000 −0.0000 | 0.67 | 3.375 | 14 |
| 23 | Cl 8 | −0.0035 0.0197 0.0000 | 0.52 | 2.221 | 14 |
| 24 | Cl 8 | −0.0006 −0.0058 0.0191 | 1.14 | 6.814 | 16 |
| 25 | Cl 9 | 0.0200 −0.0000 −0.0000 | 0.66 | 5.159 | 15 |
| 26 | Cl 9 | −0.0035 0.0197 0.0000 | 0.23 | 1.702 | 17 |
| 27 | Cl 9 | −0.0006 −0.0058 0.0191 | 0.97 | 4.061 | 15 |
| 28 | Cl 10 | 0.0200 −0.0000 −0.0000 | 0.70 | 3.430 | 13 |
| 29 | Cl 10 | −0.0035 0.0197 0.0000 | 0.22 | 1.402 | 15 |
| 30 | Cl 10 | −0.0006 −0.0058 0.0191 | 1.41 | 7.654 | 17 |
| 31 | Cl 11 | 0.0200 −0.0000 −0.0000 | 0.31 | 2.039 | 15 |
| 32 | Cl 11 | −0.0035 0.0197 0.0000 | 2.10 | 9.255 | 16 |
| 33 | Cl 11 | −0.0006 −0.0058 0.0191 | 0.35 | 1.823 | 16 |
| 34 | Cl 12 | 0.0200 −0.0000 −0.0000 | 1.41 | 7.573 | 15 |
| 35 | Cl 12 | −0.0035 0.0197 0.0000 | 0.40 | 1.515 | 17 |
| 36 | Cl 12 | −0.0006 −0.0058 0.0191 | 1.10 | 4.891 | 17 |
| 37 | Cl 13 | 0.0200 −0.0000 −0.0000 | 1.13 | 6.086 | 16 |
| 38 | Cl 13 | −0.0035 0.0197 0.0000 | 0.27 | 1.652 | 14 |
| 39 | Cl 13 | −0.0006 −0.0058 0.0191 | 1.32 | 6.856 | 17 |
| 40 | Cl 14 | 0.0200 −0.0000 −0.0000 | 0.33 | 1.436 | 15 |
| 41 | Cl 14 | −0.0035 0.0197 0.0000 | 1.21 | 3.789 | 16 |
| 42 | Cl 14 | −0.0006 −0.0058 0.0191 | 1.21 | 5.091 | 21 |
| 43 | Cl 15 | 0.0200 −0.0000 −0.0000 | 1.89 | 7.850 | 17 |
| 44 | Cl 15 | −0.0035 0.0197 0.0000 | 0.69 | 5.040 | 15 |
| 45 | Cl 15 | −0.0006 −0.0058 0.0191 | 0.41 | 1.516 | 16 |
| 46 | Cl 16 | 0.0200 −0.0000 −0.0000 | 0.50 | 3.738 | 15 |
| 47 | Cl 16 | −0.0035 0.0197 0.0000 | 1.27 | 5.502 | 15 |
| 48 | Cl 16 | −0.0006 −0.0058 0.0191 | 0.50 | 2.843 | 16 |
| 49 | Cl 17 | 0.0200 −0.0000 −0.0000 | 0.13 | 5.111 | 14 |
| 50 | Cl 17 | −0.0035 0.0197 0.0000 | 0.60 | 4.136 | 16 |
| 51 | Cl 17 | −0.0006 −0.0058 0.0191 | 1.03 | 4.207 | 16 |
| 52 | Cl 18 | 0.0200 −0.0000 −0.0000 | 0.32 | 2.020 | 14 |
| 53 | Cl 18 | −0.0035 0.0197 0.0000 | 0.27 | 2.527 | 15 |
| 54 | Cl 18 | −0.0006 −0.0058 0.0191 | 1.10 | 5.166 | 15 |
| 55 | Cl 19 | 0.0200 −0.0000 −0.0000 | 0.28 | 1.970 | 60 |
| 56 | Cl 19 | −0.0035 0.0197 0.0000 | 1.74 | 8.589 | 16 |
| 57 | Cl 19 | −0.0006 −0.0058 0.0191 | 0.20 | 1.372 | 18 |
| 58 | Cl 20 | 0.0200 −0.0000 −0.0000 | 1.16 | 5.511 | 16 |
| 59 | Cl 20 | −0.0035 0.0197 0.0000 | 1.03 | 5.933 | 14 |
| 60 | Cl 20 | −0.0006 −0.0058 0.0191 | 0.50 | 2.433 | 16 |
| 61 | Cl 21 | 0.0200 −0.0000 −0.0000 | 0.66 | 2.530 | 16 |
| 62 | Cl 21 | −0.0035 0.0197 0.0000 | 0.14 | 1.567 | 16 |
| 63 | Cl 21 | −0.0006 −0.0058 0.0191 | 1.23 | 5.261 | 40 |
| 64 | Cl 22 | 0.0200 −0.0000 −0.0000 | 0.49 | 2.632 | 16 |
| 65 | Cl 22 | −0.0035 0.0197 0.0000 | 1.04 | 4.745 | 17 |
| 66 | Cl 22 | −0.0006 −0.0058 0.0191 | 1.48 | 7.738 | 15 |
| 67 | Cl 23 | 0.0200 −0.0000 −0.0000 | 1.20 | 5.203 | 29 |
| 68 | Cl 23 | −0.0035 0.0197 0.0000 | 0.90 | 3.831 | 15 |
| 69 | Cl 23 | −0.0006 −0.0058 0.0191 | 0.46 | 2.375 | 15 |
| 70 | Cl 24 | 0.0200 −0.0000 −0.0000 | 0.50 | 1.267 | 15 |
| 71 | Cl 24 | −0.0035 0.0197 0.0000 | 0.79 | 3.926 | 14 |
| 72 | Cl 24 | −0.0006 −0.0058 0.0191 | 1.20 | 4.264 | 16 |
| 73 | Cl 25 | 0.0200 −0.0000 −0.0000 | 0.62 | 2.759 | 16 |
| 74 | Cl 25 | −0.0035 0.0197 0.0000 | 1.15 | 5.541 | 16 |
| 75 | Cl 25 | −0.0006 −0.0058 0.0191 | 0.43 | 2.237 | 19 |
| 76 | Cl 26 | 0.0200 −0.0000 −0.0000 | 0.37 | 1.545 | 15 |
| 77 | Cl 26 | −0.0035 0.0197 0.0000 | 1.98 | 8.867 | 41 |
| 78 | Cl 26 | −0.0006 −0.0058 0.0191 | 0.17 | 1.161 | 22 |
| 79 | Cl 27 | 0.0200 −0.0000 −0.0000 | 0.96 | 5.756 | 17 |
| 80 | Cl 27 | −0.0035 0.0197 0.0000 | 0.67 | 2.890 | 16 |
| 81 | Cl 27 | −0.0006 −0.0058 0.0191 | 0.95 | 5.759 | 16 |
| 82 | K 28 | 0.0200 −0.0000 −0.0000 | 0.33 | 1.645 | 14 |
| 83 | K 28 | −0.0035 0.0197 0.0000 | 0.30 | 1.095 | 14 |
| 84 | K 28 | −0.0006 −0.0058 0.0191 | 0.41 | 2.133 | 19 |
| 85 | K 29 | 0.0200 −0.0000 −0.0000 | 0.30 | 1.795 | 16 |
| 86 | K 29 | −0.0035 0.0197 0.0000 | 0.32 | 1.318 | 15 |
| 87 | K 29 | −0.0006 −0.0058 0.0191 | 0.26 | 1.672 | 14 |
| 88 | Ag 30 | 0.0200 −0.0000 −0.0000 | 0.37 | 1.828 | 15 |
| 89 | Ag 30 | −0.0035 0.0197 0.0000 | 0.39 | 3.084 | 16 |
| 90 | Ag 30 | −0.0006 −0.0058 0.0191 | 0.20 | 2.285 | 13 |
| 91 | Ag 31 | 0.0200 −0.0000 −0.0000 | 0.08 | 1.018 | 14 |
| 92 | Ag 31 | −0.0035 0.0197 0.0000 | 0.34 | 3.502 | 15 |
| 93 | Ag 31 | −0.0006 −0.0058 0.0191 | 0.44 | 2.273 | 16 |
| 94 | Sn 32 | 0.0200 −0.0000 −0.0000 | 1.20 | 5.587 | 15 |
| 95 | Sn 32 | −0.0035 0.0197 0.0000 | 2.63 | 12.507 | 14 |
| 96 | Sn 32 | −0.0006 −0.0058 0.0191 | 1.62 | 7.940 | 17 |
| 97 | Sn 33 | 0.0200 −0.0000 −0.0000 | 2.87 | 14.724 | 15 |
| 98 | Sn 33 | −0.0035 0.0197 0.0000 | 1.97 | 9.371 | 14 |
| 99 | Sn 33 | −0.0006 −0.0058 0.0191 | 1.88 | 8.454 | 16 |
| 100 | Sn 34 | 0.0200 −0.0000 −0.0000 | 2.15 | 10.721 | 14 |
| 101 | Sn 34 | −0.0035 0.0197 0.0000 | 2.86 | 15.236 | 14 |
| 102 | Sn 34 | −0.0006 −0.0058 0.0191 | 1.77 | 8.896 | 16 |
| 103 | Sn 35 | 0.0200 −0.0000 −0.0000 | 3.24 | 14.746 | 29 |
| 104 | Sn 35 | −0.0035 0.0197 0.0000 | 2.80 | 14.358 | 16 |
| 105 | Sn 35 | −0.0006 −0.0058 0.0191 | 2.46 | 11.680 | 16 |
| 106 | Sn 36 | 0.0200 −0.0000 −0.0000 | 2.63 | 11.028 | 16 |
| 107 | Sn 36 | −0.0035 0.0197 0.0000 | 2.24 | 10.201 | 14 |
| 108 | Sn 36 | −0.0006 −0.0058 0.0191 | 2.38 | 13.030 | 14 |
| 109 | Sn 37 | 0.0200 −0.0000 −0.0000 | 1.95 | 9.932 | 16 |
| 110 | Sn 37 | −0.0035 0.0197 0.0000 | 1.91 | 9.310 | 15 |
| 111 | Sn 37 | −0.0006 −0.0058 0.0191 | 2.10 | 11.002 | 16 |
| 112 | Sn 38 | 0.0200 −0.0000 −0.0000 | 3.05 | 15.376 | 13 |
| 113 | Sn 38 | −0.0035 0.0197 0.0000 | 2.18 | 10.156 | 15 |
| 114 | Sn 38 | −0.0006 −0.0058 0.0191 | 2.20 | 10.599 | 15 |
| 115 | Sn 39 | 0.0200 −0.0000 −0.0000 | 1.10 | 5.389 | 16 |
| 116 | Sn 39 | −0.0035 0.0197 0.0000 | 1.31 | 6.483 | 32 |
| 117 | Sn 39 | −0.0006 −0.0058 0.0191 | 0.65 | 4.716 | 18 |
| 118 | Sn 40 | 0.0200 −0.0000 −0.0000 | 2.96 | 14.602 | 15 |
| 119 | Sn 40 | −0.0035 0.0197 0.0000 | 2.45 | 11.988 | 15 |
| 120 | Sn 40 | −0.0006 −0.0058 0.0191 | 2.45 | 11.570 | 16 |
| 121 | Au 41 | 0.0200 −0.0000 −0.0000 | 1.30 | 7.322 | 16 |
| 122 | Au 41 | −0.0035 0.0197 0.0000 | 0.89 | 4.243 | 17 |
| 123 | Au 41 | −0.0006 −0.0058 0.0191 | 1.01 | 4.865 | 16 |
| 124 | Au 42 | 0.0200 −0.0000 −0.0000 | 2.16 | 10.266 | 13 |
| 125 | Au 42 | −0.0035 0.0197 0.0000 | 1.32 | 8.513 | 14 |
| 126 | Au 42 | −0.0006 −0.0058 0.0191 | 0.70 | 2.220 | 16 |
| 127 | Au 43 | 0.0200 −0.0000 −0.0000 | 1.80 | 6.799 | 16 |
| 128 | Au 43 | −0.0035 0.0197 0.0000 | 1.81 | 7.930 | 13 |
| 129 | Au 43 | −0.0006 −0.0058 0.0191 | 0.20 | 2.845 | 16 |
| 130 | Tl 44 | 0.0200 −0.0000 −0.0000 | 0.31 | 1.761 | 13 |
| 131 | Tl 44 | −0.0035 0.0197 0.0000 | 0.43 | 1.690 | 14 |
| 132 | Tl 44 | −0.0006 −0.0058 0.0191 | 0.30 | 1.223 | 16 |
| 133 | Tl 45 | 0.0200 −0.0000 −0.0000 | 0.12 | 0.777 | 15 |
| 134 | Tl 45 | −0.0035 0.0197 0.0000 | 0.44 | 1.581 | 16 |
| 135 | Tl 45 | −0.0006 −0.0058 0.0191 | 0.49 | 1.867 | 13 |
| 136 | Cl 1 | −0.0200 0.0000 0.0000 | 0.84 | 4.440 | 15 |
| 137 | Cl 1 | 0.0035 −0.0197 −0.0000 | 0.43 | 1.576 | 16 |
| 138 | Cl 1 | 0.0006 0.0058 −0.0191 | 0.58 | 2.778 | 18 |
| 139 | Cl 2 | −0.0200 0.0000 0.0000 | 0.42 | 2.326 | 18 |
| 140 | Cl 2 | 0.0035 −0.0197 −0.0000 | 1.09 | 5.109 | 16 |
| 141 | Cl 2 | 0.0006 0.0058 −0.0191 | 0.48 | 2.121 | 13 |
| 142 | Cl 3 | −0.0200 0.0000 0.0000 | 0.45 | 1.980 | 15 |
| 143 | Cl 3 | 0.0035 −0.0197 −0.0000 | 0.57 | 2.763 | 15 |
| 144 | Cl 3 | 0.0006 0.0058 −0.0191 | 1.22 | 6.998 | 20 |
| 145 | Cl 4 | −0.0200 0.0000 0.0000 | 0.89 | 4.741 | 13 |
| 146 | Cl 4 | 0.0035 −0.0197 −0.0000 | 0.76 | 3.164 | 16 |
| 147 | Cl 4 | 0.0006 0.0058 −0.0191 | 0.36 | 2.969 | 16 |
| 148 | Cl 5 | −0.0200 0.0000 0.0000 | 0.65 | 2.156 | 16 |
| 149 | Cl 5 | 0.0035 −0.0197 −0.0000 | 0.23 | 2.018 | 13 |
| 150 | Cl 5 | 0.0006 0.0058 −0.0191 | 1.92 | 7.427 | 15 |
| 151 | Cl 6 | −0.0200 0.0000 0.0000 | 0.37 | 2.674 | 16 |
| 152 | Cl 6 | 0.0035 −0.0197 −0.0000 | 1.60 | 6.837 | 15 |
| 153 | Cl 6 | 0.0006 0.0058 −0.0191 | 0.62 | 3.607 | 16 |
| 154 | Cl 7 | −0.0200 0.0000 0.0000 | 1.18 | 6.738 | 17 |
| 155 | Cl 7 | 0.0035 −0.0197 −0.0000 | 0.30 | 2.114 | 14 |
| 156 | Cl 7 | 0.0006 0.0058 −0.0191 | 0.54 | 2.434 | 18 |
| 157 | Cl 8 | −0.0200 0.0000 0.0000 | 0.72 | 3.600 | 68 |
| 158 | Cl 8 | 0.0035 −0.0197 −0.0000 | 0.35 | 2.112 | 16 |
| 159 | Cl 8 | 0.0006 0.0058 −0.0191 | 1.50 | 6.364 | 12 |
| 160 | Cl 9 | −0.0200 0.0000 0.0000 | 1.48 | 5.500 | 15 |
| 161 | Cl 9 | 0.0035 −0.0197 −0.0000 | 0.47 | 1.788 | 15 |
| 162 | Cl 9 | 0.0006 0.0058 −0.0191 | 0.67 | 4.126 | 17 |
| 163 | Cl 10 | −0.0200 0.0000 0.0000 | 0.62 | 3.336 | 13 |
| 164 | Cl 10 | 0.0035 −0.0197 −0.0000 | 0.35 | 1.489 | 14 |
| 165 | Cl 10 | 0.0006 0.0058 −0.0191 | 1.55 | 7.133 | 17 |
| 166 | Cl 11 | −0.0200 0.0000 0.0000 | 0.49 | 1.936 | 14 |
| 167 | Cl 11 | 0.0035 −0.0197 −0.0000 | 1.71 | 9.841 | 13 |
| 168 | Cl 11 | 0.0006 0.0058 −0.0191 | 0.42 | 1.982 | 17 |
| 169 | Cl 12 | −0.0200 0.0000 0.0000 | 1.54 | 7.180 | 18 |
| 170 | Cl 12 | 0.0035 −0.0197 −0.0000 | 0.20 | 1.452 | 16 |
| 171 | Cl 12 | 0.0006 0.0058 −0.0191 | 0.88 | 4.912 | 18 |
| 172 | Cl 13 | −0.0200 0.0000 0.0000 | 1.28 | 5.929 | 15 |
| 173 | Cl 13 | 0.0035 −0.0197 −0.0000 | 0.39 | 1.709 | 16 |
| 174 | Cl 13 | 0.0006 0.0058 −0.0191 | 1.45 | 7.105 | 19 |
| 175 | Cl 14 | −0.0200 0.0000 0.0000 | 0.27 | 1.612 | 15 |
| 176 | Cl 14 | 0.0035 −0.0197 −0.0000 | 0.36 | 3.912 | 16 |
| 177 | Cl 14 | 0.0006 0.0058 −0.0191 | 0.80 | 4.889 | 16 |
| 178 | Cl 15 | −0.0200 0.0000 0.0000 | 1.19 | 7.481 | 16 |
| 179 | Cl 15 | 0.0035 −0.0197 −0.0000 | 1.33 | 5.078 | 16 |
| 180 | Cl 15 | 0.0006 0.0058 −0.0191 | 0.21 | 1.557 | 15 |
| 181 | Cl 16 | −0.0200 0.0000 0.0000 | 0.96 | 3.496 | 15 |
| 182 | Cl 16 | 0.0035 −0.0197 −0.0000 | 0.99 | 5.794 | 18 |
| 183 | Cl 16 | 0.0006 0.0058 −0.0191 | 0.63 | 2.773 | 15 |
| 184 | Cl 17 | −0.0200 0.0000 0.0000 | 1.90 | 5.141 | 15 |
| 185 | Cl 17 | 0.0035 −0.0197 −0.0000 | 1.05 | 4.126 | 15 |
| 186 | Cl 17 | 0.0006 0.0058 −0.0191 | 0.63 | 4.255 | 40 |
| 187 | Cl 18 | −0.0200 0.0000 0.0000 | 0.49 | 1.960 | 17 |
| 188 | Cl 18 | 0.0035 −0.0197 −0.0000 | 0.68 | 2.557 | 16 |
| 189 | Cl 18 | 0.0006 0.0058 −0.0191 | 1.02 | 5.527 | 14 |
| 190 | Cl 19 | −0.0200 0.0000 0.0000 | 0.51 | 2.035 | 17 |
| 191 | Cl 19 | 0.0035 −0.0197 −0.0000 | 1.87 | 9.393 | 14 |
| 192 | Cl 19 | 0.0006 0.0058 −0.0191 | 0.32 | 1.236 | 15 |
| 193 | Cl 20 | −0.0200 0.0000 0.0000 | 1.10 | 5.805 | 14 |
| 194 | Cl 20 | 0.0035 −0.0197 −0.0000 | 1.28 | 5.600 | 17 |
| 195 | Cl 20 | 0.0006 0.0058 −0.0191 | 0.45 | 2.395 | 18 |
| 196 | Cl 21 | −0.0200 0.0000 0.0000 | 0.39 | 2.627 | 15 |
| 197 | Cl 21 | 0.0035 −0.0197 −0.0000 | 0.50 | 1.637 | 14 |
| 198 | Cl 21 | 0.0006 0.0058 −0.0191 | 0.91 | 5.378 | 40 |
| 199 | Cl 22 | −0.0200 0.0000 0.0000 | 0.58 | 2.690 | 16 |
| 200 | Cl 22 | 0.0035 −0.0197 −0.0000 | 0.89 | 4.940 | 15 |
| 201 | Cl 22 | 0.0006 0.0058 −0.0191 | 1.50 | 7.317 | 14 |
| 202 | Cl 23 | −0.0200 0.0000 0.0000 | 0.94 | 5.408 | 15 |
| 203 | Cl 23 | 0.0035 −0.0197 −0.0000 | 0.58 | 3.576 | 16 |
| 204 | Cl 23 | 0.0006 0.0058 −0.0191 | 0.51 | 2.439 | 14 |
| 205 | Cl 24 | −0.0200 0.0000 0.0000 | 0.04 | 1.397 | 19 |
| 206 | Cl 24 | 0.0035 −0.0197 −0.0000 | 0.73 | 3.601 | 15 |
| 207 | Cl 24 | 0.0006 0.0058 −0.0191 | 0.59 | 4.678 | 14 |
| 208 | Cl 25 | −0.0200 0.0000 0.0000 | 0.50 | 2.799 | 16 |
| 209 | Cl 25 | 0.0035 −0.0197 −0.0000 | 1.13 | 5.931 | 14 |
| 210 | Cl 25 | 0.0006 0.0058 −0.0191 | 0.50 | 2.349 | 17 |
| 211 | Cl 26 | −0.0200 0.0000 0.0000 | 0.26 | 1.614 | 14 |
| 212 | Cl 26 | 0.0035 −0.0197 −0.0000 | 1.67 | 7.844 | 40 |
| 213 | Cl 26 | 0.0006 0.0058 −0.0191 | 0.28 | 1.137 | 16 |
| 214 | Cl 27 | −0.0200 0.0000 0.0000 | 1.30 | 5.547 | 15 |
| 215 | Cl 27 | 0.0035 −0.0197 −0.0000 | 0.48 | 2.861 | 13 |
| 216 | Cl 27 | 0.0006 0.0058 −0.0191 | 1.27 | 5.332 | 13 |
| 217 | K 28 | −0.0200 0.0000 0.0000 | 0.30 | 1.696 | 11 |
| 218 | K 28 | 0.0035 −0.0197 −0.0000 | 0.15 | 1.137 | 15 |
| 219 | K 28 | 0.0006 0.0058 −0.0191 | 0.45 | 2.138 | 14 |
| 220 | K 29 | −0.0200 0.0000 0.0000 | 0.43 | 1.804 | 17 |
| 221 | K 29 | 0.0035 −0.0197 −0.0000 | 0.18 | 1.215 | 16 |
| 222 | K 29 | 0.0006 0.0058 −0.0191 | 0.35 | 1.478 | 12 |
| 223 | Ag 30 | −0.0200 0.0000 0.0000 | 0.36 | 1.774 | 13 |
| 224 | Ag 30 | 0.0035 −0.0197 −0.0000 | 0.88 | 3.225 | 14 |
| 225 | Ag 30 | 0.0006 0.0058 −0.0191 | 0.69 | 2.256 | 14 |
| 226 | Ag 31 | −0.0200 0.0000 0.0000 | 0.28 | 0.823 | 16 |
| 227 | Ag 31 | 0.0035 −0.0197 −0.0000 | 1.09 | 3.709 | 16 |
| 228 | Ag 31 | 0.0006 0.0058 −0.0191 | 0.51 | 2.421 | 17 |
| 229 | Sn 32 | −0.0200 0.0000 0.0000 | 1.00 | 5.562 | 16 |
| 230 | Sn 32 | 0.0035 −0.0197 −0.0000 | 2.36 | 12.608 | 12 |
| 231 | Sn 32 | 0.0006 0.0058 −0.0191 | 1.51 | 7.733 | 18 |
| 232 | Sn 33 | −0.0200 0.0000 0.0000 | 3.06 | 14.960 | 15 |
| 233 | Sn 33 | 0.0035 −0.0197 −0.0000 | 1.93 | 10.129 | 15 |
| 234 | Sn 33 | 0.0006 0.0058 −0.0191 | 1.65 | 9.178 | 15 |
| 235 | Sn 34 | −0.0200 0.0000 0.0000 | 2.13 | 10.670 | 16 |
| 236 | Sn 34 | 0.0035 −0.0197 −0.0000 | 3.12 | 14.643 | 16 |
| 237 | Sn 34 | 0.0006 0.0058 −0.0191 | 1.89 | 9.426 | 15 |
| 238 | Sn 35 | −0.0200 0.0000 0.0000 | 2.70 | 14.894 | 15 |
| 239 | Sn 35 | 0.0035 −0.0197 −0.0000 | 2.90 | 14.152 | 13 |
| 240 | Sn 35 | 0.0006 0.0058 −0.0191 | 2.32 | 12.104 | 12 |
| 241 | Sn 36 | −0.0200 0.0000 0.0000 | 1.80 | 11.066 | 15 |
| 242 | Sn 36 | 0.0035 −0.0197 −0.0000 | 1.78 | 9.827 | 16 |
| 243 | Sn 36 | 0.0006 0.0058 −0.0191 | 2.79 | 13.214 | 15 |
| 244 | Sn 37 | −0.0200 0.0000 0.0000 | 2.12 | 10.493 | 14 |
| 245 | Sn 37 | 0.0035 −0.0197 −0.0000 | 1.77 | 9.097 | 16 |
| 246 | Sn 37 | 0.0006 0.0058 −0.0191 | 2.26 | 10.804 | 19 |
| 247 | Sn 38 | −0.0200 0.0000 0.0000 | 3.14 | 15.535 | 13 |
| 248 | Sn 38 | 0.0035 −0.0197 −0.0000 | 1.90 | 10.245 | 16 |
| 249 | Sn 38 | 0.0006 0.0058 −0.0191 | 2.10 | 10.808 | 16 |
| 250 | Sn 39 | −0.0200 0.0000 0.0000 | 0.98 | 4.887 | 17 |
| 251 | Sn 39 | 0.0035 −0.0197 −0.0000 | 1.14 | 5.942 | 15 |
| 252 | Sn 39 | 0.0006 0.0058 −0.0191 | 1.21 | 4.567 | 14 |
| 253 | Sn 40 | −0.0200 0.0000 0.0000 | 2.91 | 14.672 | 14 |
| 254 | Sn 40 | 0.0035 −0.0197 −0.0000 | 2.49 | 12.663 | 17 |
| 255 | Sn 40 | 0.0006 0.0058 −0.0191 | 2.15 | 11.478 | 15 |
| 256 | Au 41 | −0.0200 0.0000 0.0000 | 1.54 | 6.878 | 15 |
| 257 | Au 41 | 0.0035 −0.0197 −0.0000 | 0.85 | 4.488 | 14 |
| 258 | Au 41 | 0.0006 0.0058 −0.0191 | 0.96 | 5.075 | 15 |
| 259 | Au 42 | −0.0200 0.0000 0.0000 | 1.92 | 10.109 | 16 |
| 260 | Au 42 | 0.0035 −0.0197 −0.0000 | 1.96 | 7.982 | 15 |
| 261 | Au 42 | 0.0006 0.0058 −0.0191 | 0.20 | 2.272 | 14 |
| 262 | Au 43 | −0.0200 0.0000 0.0000 | 1.01 | 7.270 | 12 |
| 263 | Au 43 | 0.0035 −0.0197 −0.0000 | 1.36 | 7.928 | 17 |
| 264 | Au 43 | 0.0006 0.0058 −0.0191 | 0.92 | 2.918 | 16 |
| 265 | Tl 44 | −0.0200 0.0000 0.0000 | 0.41 | 1.808 | 15 |
| 266 | Tl 44 | 0.0035 −0.0197 −0.0000 | 0.25 | 1.742 | 29 |
| 267 | Tl 44 | 0.0006 0.0058 −0.0191 | 0.19 | 1.199 | 16 |
| 268 | Tl 45 | −0.0200 0.0000 0.0000 | 0.21 | 0.865 | 18 |
| 269 | Tl 45 | 0.0035 −0.0197 −0.0000 | 0.20 | 1.592 | 15 |
| 270 | Tl 45 | 0.0006 0.0058 −0.0191 | 0.26 | 1.865 | 24 |

## The run that the report quotes

```
DAV:   8    -0.732267837421E+03    0.12836E-03   -0.77885E-04  7640   0.245E-01    0.466E-02
DAV:   9    -0.732267788581E+03    0.48841E-04   -0.28320E-04  7128   0.148E-01    0.324E-02
DAV:  10    -0.732267783002E+03    0.55781E-05   -0.11964E-04  6856   0.508E-02    0.164E-02
DAV:  11    -0.732267722456E+03    0.60547E-04   -0.23026E-05  5440   0.546E-02    0.506E-03
DAV:  12    -0.732267730980E+03   -0.85245E-05   -0.12607E-05  4776   0.250E-02    0.552E-03
DAV:  13    -0.732267732823E+03   -0.18426E-05   -0.39116E-06  3880   0.246E-02    0.193E-03
DAV:  14    -0.732267734162E+03   -0.13389E-05   -0.10283E-06  3160   0.155E-02
   1 F= -.73226773E+03 E0= -.73226773E+03  d E =-.712594E-24
```

```
  FREE ENERGIE OF THE ION-ELECTRON SYSTEM (eV)
  ---------------------------------------------------
  free  energy   TOTEN  =      -732.26773416 eV

  energy  without entropy=     -732.26773416  energy(sigma->0) =     -732.26773416
 POSITION                                       TOTAL-FORCE (eV/Angst)
 -----------------------------------------------------------------------------------
      5.25284     -2.62822     11.49582        -0.004167      0.005830      0.002423
      6.25971      5.74748     11.30589        -0.003132      0.005660      0.005112
      7.07609     -0.23767      2.19562         0.003249      0.003402     -0.008074
      5.24442      2.88227      2.97885        -0.003528      0.004506     -0.011096
      9.07116      2.45554      3.79444         0.011841     -0.007400      0.015196
      9.19864     -0.15453      6.19271        -0.005103      0.000705     -0.003154
     -0.04785      3.33503      7.01437        -0.008866     -0.007905     -0.000549
     -0.49146      7.46645      7.00792         0.024199      0.025545     -0.020624
     -0.02138      6.32070     10.42881         0.003162      0.020804     -0.015013
      3.46462      5.33032      5.17358        -0.003657      0.005276      0.003643
      4.96372      7.33293      7.58956         0.002806     -0.002320     -0.001589
      2.67279      4.93600      8.71385         0.003665     -0.003299     -0.006494
      2.30679      0.48296      7.73266         0.001115      0.001671      0.007228
      6.30890     -0.05858      8.46055        -0.001601     -0.024173     -0.017459
      4.57343      2.22503     10.30990        -0.016535      0.011798     -0.001180
      5.42347      6.34930      1.81340         0.011720     -0.005572      0.002230
      8.09839      2.74291      9.83664         0.043667      0.024648     -0.004936
      7.21222      5.25447      4.77673         0.004632      0.008799     -0.001078
      9.54052     -1.66367      9.64754        -0.038507      0.173786      0.062509
      2.35170     -0.66014     11.87021        -0.002863      0.005345     -0.000457
      1.78159      5.49111      2.07854        -0.008041      0.007134     -0.006980
      1.06769      2.51250     10.90284         0.001928     -0.004794      0.000752
      1.55617      9.30290      1.77662        -0.003926     -0.007304      0.000553
     -1.40453      7.84285      3.17684        -0.013856     -0.003342     -0.013310
      0.46759      0.51025      1.32905        -0.005095      0.001402      0.002085
      4.34421     -1.25227      5.37007        -0.003017     -0.000179      0.003480
      2.33012      1.60537      4.23586         0.007423     -0.003382      0.007801
      0.27667      5.48079      4.74619         0.000704     -0.003461     -0.000682
      3.89260     -2.15185      8.71422         0.005798     -0.006950      0.002205
      0.46340     -0.16000      4.05523         0.000414      0.012347      0.015780
      3.81388      1.38322      1.32235         0.005555      0.018264      0.007799
      7.98477      1.08714      0.33810        -0.008393     -0.014252      0.001941
      8.29026      2.12637      6.09117         0.001536      0.005277     -0.005539
     -1.86943      6.63696      8.83884        -0.010416     -0.303411     -0.042092
      4.57697      4.96946      7.28150        -0.004585     -0.007315      0.000745
      6.59263      0.97117     10.63938        -0.022708     -0.007647      0.003987
      6.95762      4.53385      2.41415         0.002191     -0.002933      0.006253
      0.81332      4.44859      0.12504         0.003046     -0.001658     -0.000722
     -0.65366      8.54337      0.74687        -0.000174     -0.004010      0.001331
      3.86358      1.02080      6.02926         0.002622      0.001231     -0.009538
      8.50045      3.74704      0.38702         0.006638     -0.000833     -0.001460
      5.75631      2.62028      6.74076        -0.004907      0.016129     -0.006362
      7.04390      4.47087      8.17941         0.020488      0.070727      0.037529
      3.33506      4.49086     12.03515         0.001610     -0.002809     -0.004865
      5.51561      8.03953      4.48726         0.003069     -0.005339     -0.007326
 -----------------------------------------------------------------------------------
    total drift:                                0.005388      0.006802     -0.005162
```

Further known sources of error: the phonons' missing dipole–dipole term.
